# A search for the easiest hydrolysis for F3-1: Zn5SbSe4SCl3

Its self-consistent runs, the preliminary ones and those for corrections included. Energies and band edges depend on the cutoff and k-points, and different programs and functionals share no zero
| Program | Functional | Cutoff (eV) | Cell | Å³/atom | k-points | Energy (eV) | Pressure (GPa) | Largest force (eV/Å) |
| --- | --- | --- | --- | --- | --- | --- | --- | --- |
| VASP | r2scan+rvv10 (spin) | 500 | Zn2Cl4 | 25.103 | 9 | −48.35465 |  | 0.0383 |
| VASP | r2scan+rvv10 | 600 | Zn2Cl4 | 23.543 | 6 | −48.38713 | 0.011 | 0.0022 |
| VASP | r2scan+rvv10 | 600 | Zn2Cl4 | 23.543 | 24 | −48.38867 | 0.083 | 0.0031 |
| VASP | r2scan+rvv10 (spin) | 500 | Zn1S1 | 19.557 | 10 | −18.26099 |  | 0.0000 |
| VASP | r2scan+rvv10 | 600 | Zn1S1 | 19.424 | 8 | −18.22791 | 0.002 | 0.0000 |
| VASP | r2scan+rvv10 | 600 | Zn1S1 | 19.424 | 29 | −18.27162 | −0.168 | 0.0000 |
| VASP | r2scan+rvv10 (spin) | 500 | Sb8Se12 | 29.116 | 8 | −378.35969 |  | 0.1003 |
| VASP | r2scan+rvv10 | 600 | Sb8Se12 | 28.109 | 4 | −378.30953 | −0.009 | 0.0081 |
| VASP | r2scan+rvv10 | 600 | Sb8Se12 | 28.109 | 15 | −378.35303 | −0.016 | 0.0718 |
| VASP | r2scan+rvv10 (spin) | 500 | Zn1Se1 | 22.706 | 10 | −24.29481 |  | 0.0000 |
| VASP | r2scan+rvv10 | 600 | Zn1Se1 | 22.578 | 8 | −24.25036 | −0.082 | 0.0000 |
| VASP | r2scan+rvv10 | 600 | Zn1Se1 | 22.578 | 22 | −24.31067 | −0.238 | 0.0000 |
| VASP | r2scan+rvv10 | 600 | O1H2 | 650.000 | 1 | −15.06425 | −0.002 | 0.0013 |
| VASP | r2scan+rvv10 | 600 | O1H2 | 650.000 | 1 | −15.06426 | −0.002 | 0.0012 |
| VASP | r2scan+rvv10 | 600 | S1H2 | 650.000 | 1 | −14.82476 | −0.001 | 0.0001 |
| VASP | r2scan+rvv10 | 600 | S1H2 | 650.000 | 1 | −14.82476 | −0.001 | 0.0002 |
| VASP | r2scan+rvv10 (spin) | 500 | Cl4H4O4Zn4 | 13.625 | 11 | −115.77584 |  | 0.1086 |
| VASP | r2scan+rvv10 | 600 | Cl4H4O4Zn4 | 13.304 | 8 | −115.81793 | 0.056 | 0.0153 |
| VASP | r2scan+rvv10 | 600 | Cl4H4O4Zn4 | 13.304 | 33 | −115.81835 | 0.078 | 0.0165 |
| VASP | r2scan+rvv10 (spin) | 500 | Zn12Cl24 | 26.457 | 4 | −289.82861 |  | 0.0721 |
| VASP | r2scan+rvv10 | 600 | Zn12Cl24 | 23.928 | 3 | −290.22996 | 0.005 | 0.0191 |
| VASP | r2scan+rvv10 | 600 | Zn12Cl24 | 23.928 | 11 | −290.23431 | 0.042 | 0.0180 |
| VASP | r2scan+rvv10 (spin) | 500 | Zn5Se4S1 | 22.088 | 5 | −115.35678 |  | 0.0807 |
| VASP | r2scan+rvv10 | 600 | Zn5Se4S1 | 21.875 | 4 | −115.29045 | −0.047 | 0.0010 |
| VASP | r2scan+rvv10 | 600 | Zn5Se4S1 | 21.875 | 16 | −115.43449 | −0.145 | 0.0168 |
